# Phonons of Au in DFT: KV12Ag2Au9O36

Calculated with VASP (r²SCAN+rVV10) and phonopy.

## The displacements

| Run | Atom | Displacement (Å) | Energy above the undisplaced cell (meV) | Restoring force over displacement (eV/Å²) | Electronic steps |
| --- | --- | --- | --- | --- | --- |
| 1 | Au 1 | −0.0047 −0.0189 −0.0047 | 1.22 | 6.091 | 9 |
| 2 | Au 1 | 0.0047 0.0189 0.0047 | 1.22 | 6.094 | 9 |

## The run that the report quotes

```
DAV:   3    -0.133454512778E+04   -0.17550E-01   -0.38417E-01 22836   0.292E+00    0.127E+00
DAV:   4    -0.133452304022E+04    0.22088E-01   -0.91323E-02 22952   0.197E+00    0.192E-01
DAV:   5    -0.133452383387E+04   -0.79365E-03   -0.37080E-03 22716   0.490E-01    0.103E-01
DAV:   6    -0.133452396794E+04   -0.13407E-03   -0.25777E-04 24102   0.111E-01    0.311E-02
DAV:   7    -0.133452399792E+04   -0.29986E-04   -0.23279E-05 20782   0.275E-02    0.122E-02
DAV:   8    -0.133452400115E+04   -0.32238E-05   -0.11941E-06  8862   0.110E-02    0.794E-03
DAV:   9    -0.133452400154E+04   -0.39599E-06   -0.10146E-06  8118   0.673E-03
   1 F= -.13345240E+04 E0= -.13345023E+04  d E =-.434809E-01
```

```
  FREE ENERGIE OF THE ION-ELECTRON SYSTEM (eV)
  ---------------------------------------------------
  free  energy   TOTEN  =     -1334.52400154 eV

  energy  without entropy=    -1334.48052060  energy(sigma->0) =    -1334.50226107
 POSITION                                       TOTAL-FORCE (eV/Angst)
 -----------------------------------------------------------------------------------
     -2.04666     -8.18666     -2.04666        -0.027500     -0.115530     -0.027500
     -2.05138     -6.15414     -0.00000        -0.001663      0.024067      0.027283
     -2.05138     -4.10276      2.05138        -0.000032     -0.001337     -0.001833
     -2.05138     -2.05138      4.10276        -0.000321      0.000725     -0.000321
     -4.10276     -8.20552      4.10276         0.001790     -0.001129     -0.000009
     -6.15414     -2.05138     -0.00000         0.009799     -0.007248      0.009799
     -6.15414     -0.00000      2.05138        -0.000508     -0.001475      0.001324
     -0.00000     -4.10276      4.10276        -0.001730      0.011741     -0.016764
     -2.05138    -10.25689      4.10276         0.000074      0.006103      0.000074
     -2.05138     -2.05138      0.00000         0.024702      0.021853     -0.002651
     -4.10276     -2.05138      2.05138        -0.001108      0.000166     -0.001108
     -4.10276     -0.00000      4.10276        -0.000917     -0.007403     -0.000020
     -6.15414     -6.15414      4.10276         0.027283      0.024067     -0.001663
     -6.15414      2.05138      0.00000        -0.000443      0.005701     -0.000443
     -0.00000     -2.05138      2.05138        -0.001493      0.012036     -0.016643
     -4.10276     -0.00000      0.00000         0.001324     -0.001475     -0.000508
     -4.10276      2.05138      2.05138        -0.000138      0.001172     -0.000138
     -6.15414     -4.10276      2.05138         0.000076     -0.000024     -0.000761
     -2.05138     -0.00000      2.05138        -0.000020     -0.007403     -0.000917
     -4.10276     -6.15414      2.05138         0.000188      0.000493      0.000188
     -4.10276     -4.10276      4.10276        -0.001833     -0.001337     -0.000032
     -2.05138     -8.20552      2.05138        -0.000009     -0.001129      0.001790
     -2.05138     -6.15414      4.10276         0.009296     -0.008241      0.009296
     -2.05138      2.05138      0.00000        -0.016764      0.011741     -0.001730
     -6.15414     -2.05138      4.10276        -0.002651      0.021853      0.024702
     -4.10276      4.10276      0.00000        -0.016643      0.012036     -0.001493
     -4.10276     -4.10276     -0.00000        -0.000761     -0.000024      0.000076
 -----------------------------------------------------------------------------------
    total drift:                               -0.000022      0.000243     -0.000022
```

## Frequencies at the wave vectors that the supercell holds, in THz

(0.333, 0.333, 0.333): 1.44 1.44 3.79

(−0.444, −0.111, −0.111): 1.53 1.83 4.01

(0.111, −0.222, −0.222): 1.73 1.73 3.54

(0.000, 0.333, −0.333): 2.01 3.40 3.49

(0.444, −0.222, 0.444): 2.22 2.90 3.95
